# The study of a defect in HSE06 for S1: Zn3Ag2As2O9

Its self-consistent runs, the preliminary ones and those for corrections included. Energies and band edges depend on the cutoff and k-points, and different programs and functionals share no zero. A gap that is reported also takes in k-points off these meshes
| Program | Functional | Cutoff (eV) | Cell | Å³/atom | k-points | Energy (eV) | Band edges on its mesh (eV) | Pressure (GPa) | Largest force (eV/Å) |
| --- | --- | --- | --- | --- | --- | --- | --- | --- | --- |
| Our DFT code | r2scan+rvv10 | 500 | Ag2Zn3As2O9 | 12.565 | 26 | −40016.07529 | 7.8529 9.1624 | −0.477 | 0.0704 |
| Our DFT code | r2scan+rvv10 | 500 | Ag2Zn3As2O9 | 12.529 | 26 | −40016.07672 | 7.8849 9.2170 | 0.007 | 0.0118 |
| Our DFT code | r2scan+rvv10 | 500 | Ag2Zn3As2O9 | 12.529 | 123 | −40016.07728 | 7.8927 9.2170 | 0.008 | 0.0116 |
| Our DFT code | r2scan (the frozen core as stored) | 500 | Ag2Zn3As2O9 | 12.529 | 26 | −40027.95004 | 7.8970 9.2791 | 1.328 | 0.0686 |
| Our DFT code | r2scan (the frozen core as stored) | 500 | Ag2Zn3As2O9 | 12.529 | 123 | −40027.95056 | 7.9050 9.2791 | 1.329 | 0.0684 |
| Our DFT code | r2scan (the frozen core as stored) | 500 | Ag2Zn3As2O9 | 12.529 | 123 | −40027.95056 | 7.9050 9.2791 |  |  |
| Our DFT code | hse06 (the frozen core as stored) | 500 | Ag2Zn3As2O9 | 12.529 | 51 | −39959.73554 | 7.0358 9.6452 |  |  |
| Our DFT code | r2scan (the frozen core as stored) | 500 | Ag2Zn3As2O9 | 12.529 | 51 | −40027.95053 | 7.9087 9.2791 | 1.329 | 0.0685 |
| VASP | r2scan | 420 | Ag2Zn3As2O9 | 12.529 | 51 | −172.71157 |  | 0.366 | 0.3017 |
| VASP | r2scan+rvv10 | 420 | Ag2Zn3As2O9 | 12.529 | 51 | −169.08613 |  | −0.870 | 0.3647 |
| Our DFT code | r2scan | 500 | Ag2Zn3As2O9 | 12.529 | 26 | −40027.93744 | 7.9003 9.2817 | 1.379 | 0.0588 |
| Our DFT code | r2scan | 500 | Ag2Zn3As2O9 | 12.529 | 123 | −40027.93797 | 7.9083 9.2816 | 1.380 | 0.0587 |
| Our DFT code | r2scan | 500 | Ag2Zn3As2O9 | 12.529 | 26 | −40027.93744 | 7.9003 9.2817 |  |  |
| Our DFT code | r2scan | 500 | Ag2Zn3As2O9 | 12.529 | 62 | −40027.93794 | 7.9119 9.2816 |  |  |

Its other runs
| Program | Run | Functional | Cutoff or basis | Atoms | k-mesh | Charge | Energy (eV) | Levels round the gap (eV) |
| --- | --- | --- | --- | --- | --- | --- | --- | --- |
| VASP | supercell | pbesol | 300 eV | 80 | one point |  | −427.16801 | 3.063 3.070 4.432 5.490 |
| VASP | supercell | pbesol | 300 eV | 79 | one point | -1 | −420.48348 | 2.793 2.820 4.280 5.312 |
| VASP | supercell | pbesol | 300 eV | 79 | one point | -1 | −420.43738 | 2.808 2.847 4.288 5.318 |
| VASP | supercell | pbesol | 300 eV | 79 | one point | -1 | −420.35215 | 2.827 2.934 4.297 5.341 |
| VASP | supercell | pbesol | 300 eV | 79 | one point | -1 | −420.46724 | 2.827 2.944 4.279 5.301 |
| VASP | supercell | pbesol | 300 eV | 79 | one point | -1 | −420.43477 | 2.814 2.848 4.288 5.318 |
| VASP | supercell | pbesol | 300 eV | 79 | one point | -1 | −420.45932 | 2.828 2.937 4.279 5.300 |
| VASP | supercell | pbesol | 300 eV | 79 | one point | +1 | −426.09018 | 2.697 2.726 2.772 4.295 |
| VASP | supercell | pbesol | 300 eV | 79 | one point | +1 | −426.05515 | 2.715 2.741 2.783 4.296 |
| VASP | supercell | pbesol | 300 eV | 79 | one point | +1 | −426.08774 | 2.711 2.734 2.781 4.299 |
| VASP | supercell | pbesol | 300 eV | 79 | one point |  | −423.32428 | 2.705 2.748 4.284 5.316; 2.793 2.820 2.850 4.295 |
| VASP | supercell | pbesol | 300 eV | 79 | one point |  | −423.32613 | 2.713 2.753 4.285 5.318; 2.795 2.821 2.854 4.296 |
| VASP | supercell | r2scan+rvv10 | 420 eV | 80 | one point |  | −845.50075 | 2.439 2.441 4.497 5.582 |
| VASP | supercell | r2scan+rvv10 | 420 eV | 79 | one point | -1 | −821.04294 | 2.164 2.201 4.347 5.400 |
| VASP | supercell distorted for a carrier | pbesol | 300 eV | 79 | one point | -1 | −420.04628 | 2.893 3.738 4.282 5.292 |
| VASP | supercell distorted for a carrier | pbesol | 300 eV | 79 | one point | -1 | −420.02562 | 2.879 3.766 4.277 5.321 |
| VASP | supercell distorted for a carrier | pbesol | 300 eV | 79 | one point | -1 | −420.11700 | 2.841 3.309 4.263 5.255 |
| VASP | supercell distorted for a carrier | pbesol | 300 eV | 79 | one point | -1 | −420.14613 | 2.823 3.179 4.264 5.297 |
| VASP | supercell distorted for a carrier | pbesol | 300 eV | 79 | one point | -1 | −420.09428 | 2.808 3.332 4.262 5.252 |
| VASP | supercell distorted for a carrier | r2scan+rvv10 | 420 eV | 79 | one point | -1 | −820.40863 | 2.460 3.462 4.338 5.400 |
| VASP | supercell | pbesol | 300 eV | 79 | one point | -1 | −420.48664 | 2.795 2.833 4.281 5.307 |
| VASP | supercell | hse06 | 420 eV | 79 | one point | -1 | −507.44985 | 1.274 1.327 4.761 5.839 |
| VASP | supercell | hse06 | 420 eV | 80 | one point |  | −513.41711 | 1.560 1.568 4.908 6.021 |
| VASP | supercell | hse06 | 420 eV | 79 | one point |  | −509.35057 | 1.356 1.420 4.771 5.863; 1.359 1.421 2.445 4.784 |
